# A shear to the peak of the stress for F1-1: LiInAgAuI6

Its self-consistent runs, the preliminary ones and those for corrections included. Energies and band edges depend on the cutoff and k-points, and different programs and functionals share no zero. A gap that is reported also takes in k-points off these meshes
| Program | Functional | Cutoff (eV) | Cell | Å³/atom | k-points | Energy (eV) | Band edges on its mesh (eV) | Pressure (GPa) | Largest force (eV/Å) |
| --- | --- | --- | --- | --- | --- | --- | --- | --- | --- |
| Our DFT code | r2scan+rvv10 | 500 | Li2Ag2Au2In2I12 | 36.749 | 7 | −143477.96746 | 4.9585 7.0542 | −0.001 | 0.0005 |
| Our DFT code | r2scan+rvv10 | 500 | Li2Ag2Au2In2I12 | 36.749 | 31 | −143477.96835 | 4.9584 7.0542 | −0.001 | 0.0011 |
| Our DFT code | r2scan+rvv10 | 500 | Li2Ag2Au2In2I12 | 36.749 | 13 | −143477.96482 | 4.9027 7.0553 | 0.001 | 0.0014 |
| Our DFT code | r2scan+rvv10 | 500 | Li2Ag2Au2In2I12 | 37.117 | 13 | −143477.96141 | 4.7867 6.9363 | −0.128 | 0.0017 |
| Our DFT code | r2scan+rvv10 | 500 | Li2Ag2Au2In2I12 | 37.117 | 13 | −143477.96041 | 4.7840 6.9389 | −0.126 | 0.0013 |
| Our DFT code | r2scan+rvv10 | 500 | Li2Ag2Au2In2I12 | 37.117 | 13 | −143477.96141 | 4.7801 6.9340 | −0.111 | 0.0022 |
| Our DFT code | r2scan+rvv10 | 500 | Li2Ag2Au2In2I12 | 36.749 | 13 | −143477.96237 | 4.9054 7.0538 | 0.004 | 0.0018 |
| Our DFT code | r2scan+rvv10 | 500 | Li2Ag2Au2In2I12 | 36.749 | 13 | −143477.96355 | 4.9004 7.0559 | 0.001 | 0.0018 |
| Our DFT code | r2scan+rvv10 | 500 | Li2Ag2Au2In2I12 | 36.749 | 13 | −143477.91352 | 4.9068 7.0603 | 0.060 | 0.0022 |
| Our DFT code | r2scan+rvv10 | 500 | Li2Ag2Au2In2I12 | 36.955 | 13 | −143477.91558 | 4.8358 6.9908 | −0.002 | 0.0009 |
| Our DFT code | r2scan+rvv10 | 500 | Li2Ag2Au2In2I12 | 37.226 | 13 | −143477.77734 | 4.7703 6.9102 | 0.099 | 0.0016 |
| Our DFT code | r2scan+rvv10 | 500 | Li2Ag2Au2In2I12 | 37.558 | 13 | −143477.78188 | 4.6490 6.8023 | 0.019 | 0.0014 |
| Our DFT code | r2scan+rvv10 | 500 | Li2Ag2Au2In2I12 | 37.624 | 13 | −143477.78205 | 4.6280 6.7816 | −0.000 | 0.0017 |
| Our DFT code | r2scan+rvv10 | 500 | Li2Ag2Au2In2I12 | 38.279 | 13 | −143477.62210 | 4.4392 6.5882 | 0.094 | 0.0012 |
| Our DFT code | r2scan+rvv10 | 500 | Li2Ag2Au2In2I12 | 38.607 | 13 | −143477.62377 | 4.3321 6.4879 | 0.024 | 0.0011 |
| Our DFT code | r2scan+rvv10 | 500 | Li2Ag2Au2In2I12 | 38.737 | 13 | −143477.62217 | 4.2876 6.4506 | −0.004 | 0.0010 |
| Our DFT code | r2scan+rvv10 | 500 | Li2Ag2Au2In2I12 | 39.022 | 13 | −143477.61545 | 4.1756 6.3647 | −0.071 | 0.0010 |
| Our DFT code | r2scan+rvv10 | 500 | Li2Ag2Au2In2I12 | 39.225 | 13 | −143477.61743 | 4.0948 6.2993 | −0.142 | 0.0013 |
| Our DFT code | r2scan+rvv10 | 500 | Li2Ag2Au2In2I12 | 39.357 | 13 | −143477.62597 | 4.0436 6.2480 | −0.208 | 0.0006 |
| Our DFT code | r2scan+rvv10 | 500 | Li2Ag2Au2In2I12 | 39.236 | 13 | −143477.63138 | 4.0596 6.2608 | −0.206 | 0.0015 |
| Our DFT code | r2scan+rvv10 | 500 | Li2Ag2Au2In2I12 | 38.830 | 13 | −143477.63880 | 4.1737 6.3734 | −0.117 | 0.0016 |
| Our DFT code | r2scan+rvv10 | 500 | Li2Ag2Au2In2I12 | 37.911 | 13 | −143477.63386 | 4.4291 6.6231 | 0.079 | 0.0011 |
| Our DFT code | r2scan+rvv10 | 500 | Li2Ag2Au2In2I12 | 38.167 | 13 | −143477.63751 | 4.3558 6.5492 | 0.013 | 0.0005 |
| Our DFT code | r2scan+rvv10 | 500 | Li2Ag2Au2In2I12 | 38.306 | 13 | −143477.64014 | 4.3187 6.5082 | −0.025 | 0.0006 |
| Our DFT code | r2scan+rvv10 | 500 | Li2Ag2Au2In2I12 | 38.646 | 13 | −143477.64654 | 4.2314 6.4055 | −0.118 | 0.0022 |
| Our DFT code | r2scan+rvv10 | 500 | Li2Ag2Au2In2I12 | 38.956 | 13 | −143477.65106 | 4.1561 6.3104 | −0.197 | 0.0012 |
| Our DFT code | r2scan+rvv10 | 500 | Li2Ag2Au2In2I12 | 37.291 | 13 | −143477.85554 | 4.7285 6.8839 | −0.017 | 0.0007 |
| Our DFT code | r2scan+rvv10 | 500 | Li2Ag2Au2In2I12 | 37.236 | 13 | −143477.85581 | 4.7469 6.9021 | −0.000 | 0.0021 |
| Our DFT code | r2scan+rvv10 | 500 | Li2Ag2Au2In2I12 | 38.186 | 13 | −143477.70105 | 4.4552 6.6125 | −0.009 | 0.0016 |
| Our DFT code | r2scan+rvv10 | 500 | Li2Ag2Au2In2I12 | 38.152 | 13 | −143477.70043 | 4.4641 6.6225 | 0.000 | 0.0013 |
| Our DFT code | r2scan+rvv10 | 500 | Li2Ag2Au2In2I12 | 38.133 | 13 | −143477.69940 | 4.4675 6.6282 | 0.007 | 0.0009 |
| Our DFT code | r2scan+rvv10 | 500 | Li2Ag2Au2In2I12 | 38.091 | 13 | −143477.69616 | 4.4729 6.6406 | 0.021 | 0.0015 |
| Our DFT code | r2scan+rvv10 | 500 | Li2Ag2Au2In2I12 | 37.930 | 13 | −143477.68814 | 4.4964 6.6846 | 0.060 | 0.0002 |
| Our DFT code | r2scan+rvv10 | 500 | Li2Ag2Au2In2I12 | 37.712 | 13 | −143477.68684 | 4.5440 6.7446 | 0.098 | 0.0019 |
| Our DFT code | r2scan+rvv10 | 500 | Li2Ag2Au2In2I12 | 37.441 | 13 | −143477.69167 | 4.6161 6.8148 | 0.139 | 0.0012 |
| Our DFT code | r2scan+rvv10 | 500 | Li2Ag2Au2In2I12 | 37.117 | 13 | −143477.69173 | 4.7015 6.8945 | 0.196 | 0.0018 |
| Our DFT code | r2scan+rvv10 | 500 | Li2Ag2Au2In2I12 | 37.015 | 13 | −143477.68878 | 4.7086 6.8866 | 0.181 | 0.0023 |
| Our DFT code | r2scan+rvv10 | 500 | Li2Ag2Au2In2I12 | 37.486 | 13 | −143477.69791 | 4.5637 6.7307 | 0.042 | 0.0010 |
| Our DFT code | r2scan+rvv10 | 500 | Li2Ag2Au2In2I12 | 37.989 | 13 | −143477.70945 | 4.4276 6.5871 | −0.068 | 0.0017 |
| Our DFT code | r2scan+rvv10 | 500 | Li2Ag2Au2In2I12 | 38.015 | 13 | −143477.71529 | 4.4334 6.5716 | −0.082 | 0.0010 |
| Our DFT code | r2scan+rvv10 | 500 | Li2Ag2Au2In2I12 | 37.976 | 13 | −143477.72137 | 4.4603 6.5688 | −0.076 | 0.0016 |
| Our DFT code | r2scan+rvv10 | 500 | Li2Ag2Au2In2I12 | 37.890 | 13 | −143477.74148 | 4.5450 6.7010 | −0.002 | 0.0023 |
| Our DFT code | r2scan+rvv10 | 500 | Li2Ag2Au2In2I12 | 38.445 | 13 | −143477.66065 | 4.3753 6.5359 | −0.002 | 0.0012 |
| Our DFT code | r2scan+rvv10 | 500 | Li2Ag2Au2In2I12 | 38.380 | 13 | −143477.65758 | 4.3874 6.5549 | 0.017 | 0.0020 |
| Our DFT code | r2scan+rvv10 | 500 | Li2Ag2Au2In2I12 | 38.169 | 13 | −143477.65020 | 4.4238 6.6129 | 0.068 | 0.0009 |
| Our DFT code | r2scan+rvv10 | 500 | Li2Ag2Au2In2I12 | 37.910 | 13 | −143477.65003 | 4.4823 6.6840 | 0.114 | 0.0006 |
| Our DFT code | r2scan+rvv10 | 500 | Li2Ag2Au2In2I12 | 37.598 | 13 | −143477.65593 | 4.5643 6.7651 | 0.166 | 0.0011 |
| Our DFT code | r2scan+rvv10 | 500 | Li2Ag2Au2In2I12 | 37.235 | 13 | −143477.65587 | 4.6594 6.8568 | 0.235 | 0.0014 |
| Our DFT code | r2scan+rvv10 | 500 | Li2Ag2Au2In2I12 | 37.092 | 13 | −143477.65192 | 4.6800 6.8659 | 0.227 | 0.0007 |
| Our DFT code | r2scan+rvv10 | 500 | Li2Ag2Au2In2I12 | 37.557 | 13 | −143477.65828 | 4.5319 6.7029 | 0.063 | 0.0019 |
| Our DFT code | r2scan+rvv10 | 500 | Li2Ag2Au2In2I12 | 38.159 | 13 | −143477.67333 | 4.3667 6.5322 | −0.070 | 0.0009 |
| Our DFT code | r2scan+rvv10 | 500 | Li2Ag2Au2In2I12 | 38.254 | 13 | −143477.68234 | 4.3534 6.5036 | −0.091 | 0.0010 |
| Our DFT code | r2scan+rvv10 | 500 | Li2Ag2Au2In2I12 | 38.257 | 13 | −143477.69210 | 4.3710 6.4934 | −0.094 | 0.0013 |
| Our DFT code | r2scan+rvv10 | 500 | Li2Ag2Au2In2I12 | 38.223 | 13 | −143477.69965 | 4.3969 6.4906 | −0.087 | 0.0017 |
| Our DFT code | r2scan+rvv10 | 500 | Li2Ag2Au2In2I12 | 38.137 | 13 | −143477.70495 | 4.4344 6.5016 | −0.065 | 0.0003 |
